# Charges and bonding: Yb2Os3S8O24, polymorph S8

The nominal charges in Yb2Os3S8O24 are Yb +2, Os +4, S +4 and O -2.

Charges and bonding of Yb2Os3S8O24 in polymorph S8
Structure: S8 (P1), 37 atoms
Spins at the start: collinear, with opposed sublattices, the lowest order found in this cell; U − J: Yb 5.7 eV, Os 1.4 eV, as calculated in VASP for this composition (for Yb chosen within the range tried to match HSE06's gap; for Os chosen within the range tried to match half of HSE06's gap)
Moments at the end in S8 (P1), which didn't keep to the start (μB; no other start was run): Yb +0.99, +0.99; Os -0.74, +0.15, -0.09
No gap as relaxed, with no U and the relaxation's own spin order: S8 (P1)
Method: Bader basins of the density in r²SCAN+U with rVV10, by critic2

Bader charges (e) and basin volumes (Å³), as each element's mean (± is the change with lighter settings and to HSE06, and at least 0.01)
Yb: +2.33 ± 0.03, nominal charge +2, volume 13.1, sites from +2.32 to +2.35
Os: +1.58 ± 0.02, nominal charge +4, volume 14.3, sites from +1.09 to +1.91
S: +2.73 ± 0.03, nominal charge +4, volume 10.0, sites from -0.25 to +3.93
O: -1.30 ± 0.01, nominal charge -2, volume 16.0, sites from -1.38 to -0.87
Nominal charges are assumed with the formula, for every polymorph alike, and need not be this structure's oxidation states

Hirshfeld charges (e), as each element's mean
Yb +0.84, Os +0.32, S +0.36, O -0.23

Least density on the line between neighbours (e/Å³), as a mean, with their mean distance and the ELF there
S–O: 2.08 at 1.48 Å, ELF 0.81
Os–S: 0.98 at 2.19 Å, ELF 0.51
Os–O: 0.76 at 2.03 Å, ELF 0.18
Yb–O: 0.37 at 2.32 Å, ELF 0.10

Range of the smooth density's electrostatic energy at the nuclei, among each element's sites (eV; not core levels: no exchange, correlation or one-centre terms)
Yb 0.08, Os 1.28, S 4.85, O 2.00

Moments of 0.1 μB or more, in spheres (radii O 0.65 Å, Yb 0.99 Å, Os 0.83 Å; the spin outside is missed, so projected moments can be larger)
Yb +0.99, +0.99; Os -0.74, +0.15; O -0.26

Wall time and hardware
r²SCAN+rVV10+U, self-consistent (for the charges; the 3 passes that it took to settle the electrons), in VASP at 600 eV, 37 atoms of S8 (P1), 14 k-points, 186 bands: 6906 s on 60 CPU cores (AMD EPYC)
r²SCAN+rVV10+U, self-consistent (for the charges), in VASP at 600 eV, 37 atoms of S8 (P1), 14 k-points, 195 bands: 1643 s on 60 CPU cores (AMD EPYC)
r²SCAN+rVV10+U, ELF of converged orbitals (for the charges), in VASP at 600 eV, 37 atoms of S8 (P1), 14 k-points, 195 bands: 12 s on 60 CPU cores (AMD EPYC)
r²SCAN+U, self-consistent (for the charges' error bars; the 4 passes that it took to settle the electrons), in VASP at 500 eV, 37 atoms of S8 (P1), 4 k-points, 184 bands: 5734 s on 16 CPU cores (AMD EPYC)
HSE06, self-consistent from converged r²SCAN+U orbitals (for the charges' error bars), in VASP at 500 eV, 37 atoms of S8 (P1), 4 k-points, 156 bands: 2604 s on 16 CPU cores (AMD EPYC)
Bader basins in critic2, 37 atoms of S8 (P1), grid 120×120×128: 3.9 s with 16 CPU threads (AMD EPYC)
Hirshfeld charges in critic2, 37 atoms of S8 (P1), grid 120×120×128: 7.5 s with 16 CPU threads (AMD EPYC)
